# Optical properties: In2Ni3Si3, polymorph S9

The nominal charges in In2Ni3Si3 are In +3, Ni +2 and Si -4.

Optical properties of In2Ni3Si3 in polymorph S9
Structure: S9 (Cm), 16 atoms
Method: independent electrons in r²SCAN+rVV10, with an assumed damping of 0.1 eV
Left out: excitons, local fields (not in the ±; a field response has them), transitions that need a phonon, spin–orbit coupling in the spectrum, bands over 22 eV up, off-diagonal parts between bands
Not reliable: VASP's plasma energy along an axis with only two k-points, where symmetry can cancel the velocity, and so the anisotropy and the infrared along it
Not in the ±: the smearing and the few k-points, which can lower or raise VASP's plasma energy, in other structures often by over
  10%

VASP, squared plasma energy along x, y, z (eV²; no gap; filling smeared by 0.2 eV; no spin)
8×6×2: 37.613, 10.698, 6.515
8×7×3: 36.061, 11.142, 6.799
9×7×3: 39.425, 10.434, 6.724
mean: 37.700, 10.758, 6.679

Colour of reflected daylight (CIELAB)
L* 83, a* 0, b* 5

Values (of the mean spectrum of three close k-meshes; ± is their scatter, and at least the last digit)
Plasma energy of the free electrons, as a root mean square (eV): 4.29 ± 0.05
Least principal plasma energy (eV): 2.50 ± 0.05
Greatest principal plasma energy (eV): 6.14 ± 0.14
Plasma edge along y, where ε₁ first rises through zero (eV): 0.36 ± 0.81
Plasma edge along z, where ε₁ first rises through zero (eV): 0.18 ± 0.02
Reflectance at 193 nm (%): 50.1 ± 0.1
Reflectance at 450 nm (%): 56.1 ± 0.3
Reflectance at 589 nm (%): 62.9 ± 0.1
Reflectance at 1550 nm (%): 75.4 ± 0.2

Wall time and hardware
Rough PBE steps, only to start the orbitals (for the spectrum), in VASP at 600 eV, 16 atoms of S9 (Cm), 95 k-points, 107 bands: 445 s on 16 CPU cores (AMD EPYC)
r²SCAN+rVV10, self-consistent (for the spectrum), in VASP at 600 eV, 16 atoms of S9 (Cm), 95 k-points, 107 bands: 910 s on 16 CPU cores (AMD EPYC)
r²SCAN+rVV10, dielectric function at the held density (for the spectrum), in VASP at 600 eV, 16 atoms of S9 (Cm), 52 k-points, 176 bands: 755 s on 16 CPU cores (AMD EPYC)
r²SCAN+rVV10, dielectric function at the held density (for the spectrum), in VASP at 600 eV, 16 atoms of S9 (Cm), 85 k-points, 176 bands: 1108 s on 16 CPU cores (AMD EPYC)
r²SCAN+rVV10, dielectric function at the held density (for the spectrum), in VASP at 600 eV, 16 atoms of S9 (Cm), 95 k-points, 176 bands: 1283 s on 16 CPU cores (AMD EPYC)
